# A search for the whole electrode reaction for F1-1: Na4SrTe2F2

Its self-consistent runs, the preliminary ones and those for corrections included. Energies and band edges depend on the cutoff and k-points, and different programs and functionals share no zero
| Program | Functional | Cutoff (eV) | Cell | Å³/atom | k-points | Energy (eV) | Pressure (GPa) | Largest force (eV/Å) |
| --- | --- | --- | --- | --- | --- | --- | --- | --- |
| VASP | r2scan+rvv10 (spin) | 500 | Sr1F2 | 16.284 | 10 | −38.01568 |  | 0.0000 |
| VASP | r2scan+rvv10 | 600 | Sr1F2 | 15.960 | 8 | −38.01176 | 0.040 | 0.0000 |
| VASP | r2scan+rvv10 | 600 | Sr1F2 | 15.960 | 22 | −38.01267 | 0.046 | 0.0000 |
| VASP | r2scan+rvv10 (spin) | 500 | Sr1Te1 | 37.792 | 8 | −48.85987 |  | 0.0000 |
| VASP | r2scan+rvv10 | 600 | Sr1Te1 | 37.225 | 8 | −48.86227 | −0.003 | 0.0000 |
| VASP | r2scan+rvv10 | 600 | Sr1Te1 | 37.225 | 20 | −48.87360 | −0.071 | 0.0000 |
| VASP | r2scan+rvv10 (spin) | 500 | Na3Te1F1 | 20.095 | 8 | −47.29690 |  | 0.0000 |
| VASP | r2scan+rvv10 | 600 | Na3Te1F1 | 19.891 | 6 | −47.28407 | −0.008 | 0.0000 |
| VASP | r2scan+rvv10 | 600 | Na3Te1F1 | 19.891 | 19 | −47.29899 | 0.017 | 0.0000 |
| VASP | r2scan+rvv10 (spin) | 500 | Li1F1 | 8.176 | 20 | −13.27824 |  | 0.0000 |
| VASP | r2scan+rvv10 | 600 | Li1F1 | 7.865 | 16 | −13.28396 | 0.098 | 0.0000 |
| VASP | r2scan+rvv10 | 600 | Li1F1 | 7.865 | 56 | −13.28395 | −0.220 | 0.0000 |
| VASP | r2scan+rvv10 (spin) | 500 | Na4Li4Te4 | 24.369 | 9 | −144.35904 |  | 0.0404 |
| VASP | r2scan+rvv10 | 600 | Na4Li4Te4 | 24.130 | 6 | −144.37714 | −0.001 | 0.0126 |
| VASP | r2scan+rvv10 | 600 | Na4Li4Te4 | 24.130 | 20 | −144.41476 | −0.074 | 0.0185 |
| VASP | r2scan+rvv10 (spin) | 500 | Na4 | 37.219 | 10 | −13.22443 |  | 0.0000 |
| VASP | r2scan+rvv10 | 600 | Na4 | 37.002 | 14 | −13.13524 | −0.003 | 0.0000 |
| VASP | r2scan+rvv10 | 600 | Na4 | 37.002 | 72 | −13.11468 | 0.024 | 0.0000 |
